# A shear to the peak of the stress for S1: Fe5Pd4O2F14

Its self-consistent runs, the preliminary ones and those for corrections included. Energies and band edges depend on the cutoff and k-points, and different programs and functionals share no zero
| Program | Functional | Cutoff (eV) | Cell | Å³/atom | k-points | Energy (eV) | Pressure (GPa) | Largest force (eV/Å) |
| --- | --- | --- | --- | --- | --- | --- | --- | --- |
| Our DFT code | r2scan+rvv10 (spin) | 500 | Fe10Pd8O4F28 | 13.608 | 8 | −125664.25585 | −0.864 | 0.2486 |
| Our DFT code | r2scan+rvv10 (spin) | 500 | Fe10Pd8O4F28 | 13.577 | 20 | −125664.28781 | −0.612 | 0.1864 |
| Our DFT code | r2scan+rvv10 (spin) | 500 | Fe10Pd8O4F28 | 13.779 | 20 | −125664.35979 | −0.014 | 0.0079 |
| Our DFT code | r2scan+rvv10 (spin) | 500 | Fe10Pd8O4F28 | 13.779 | 46 | −125664.35377 | 0.012 | 0.0499 |
| Our DFT code | r2scan+rvv10 (spin) | 500 | Fe10Pd8O4F28 | 13.779 | 39 | −125664.34531 | 0.043 | 0.0013 |
| Our DFT code | r2scan+rvv10 (spin) | 500 | Fe10Pd8O4F28 | 13.917 | 39 | −125664.31579 | −0.479 | 0.0025 |
| Our DFT code | r2scan+rvv10 (spin) | 500 | Fe10Pd8O4F28 | 13.917 | 39 | −125664.34255 | −0.349 | 0.0018 |
| Our DFT code | r2scan+rvv10 (spin) | 500 | Fe10Pd8O4F28 | 13.917 | 39 | −125664.33556 | −0.131 | 0.0013 |
| Our DFT code | r2scan+rvv10 (spin) | 500 | Fe10Pd8O4F28 | 13.799 | 39 | −125664.35031 | −0.001 | 0.0009 |
| Our DFT code | r2scan+rvv10 (spin) | 500 | Fe10Pd8O4F28 | 13.856 | 39 | −125664.22869 | −0.054 | 0.0019 |
| Our DFT code | r2scan+rvv10 (spin) | 500 | Fe10Pd8O4F28 | 13.818 | 39 | −125664.22931 | −0.009 | 0.0018 |
| Our DFT code | r2scan+rvv10 (spin) | 500 | Fe10Pd8O4F28 | 13.810 | 39 | −125664.22933 | 0.001 | 0.0029 |
| Our DFT code | r2scan+rvv10 (spin) | 500 | Fe10Pd8O4F28 | 13.815 | 39 | −125663.92452 | −0.291 | 0.0009 |
| Our DFT code | r2scan+rvv10 (spin) | 500 | Fe10Pd8O4F28 | 13.551 | 39 | −125663.98212 | −0.200 | 0.0007 |
| Our DFT code | r2scan+rvv10 (spin) | 500 | Fe10Pd8O4F28 | 13.174 | 39 | −125664.02217 | 0.221 | 0.0006 |
| Our DFT code | r2scan+rvv10 (spin) | 500 | Fe10Pd8O4F28 | 13.273 | 39 | −125664.02621 | −0.050 | 0.0010 |
| Our DFT code | r2scan+rvv10 (spin) | 500 | Fe10Pd8O4F28 | 13.240 | 39 | −125664.02602 | 0.013 | 0.0005 |
| Our DFT code | r2scan+rvv10 (spin) | 500 | Fe10Pd8O4F28 | 13.249 | 39 | −125664.02635 | −0.000 | 0.0004 |
